# Tests for magnetic moments: TbPrHf2F14

The nominal charges in TbPrHf2F14 are Tb +3, Pr +3, Hf +4 and F -1.

Our DFT code, spin-polarised r²SCAN+U with U in eV of Pr 1.39 (matched to HSE06), Tb 2.67 (matched to HSE06), polymorph F1 (state F1-SQS), seeded moments: free atoms (some lines and columns)
Crystal: 36 atoms, lattice volume = 553.857 Å³
Starting moments: Σ|m| = 16 μB on 4 of 36 sites
SCF iter   1: F=-113528.435763 eV  dr2=6.12e3  M=0.131 μB ∫|m|=1.318 μB
SCF iter   2: F=-116287.113972 eV  dr2=3.18e3  M=4.000 μB ∫|m|=5.163 μB
SCF iter  35: F=-119485.335970 eV  dr2=9.21e-1  M=16.000 μB ∫|m|=16.224 μB
SCF iter  69: F=-119486.249110 eV  dr2=4.25e-7  M=16.000 μB ∫|m|=16.234 μB
SCF converged after 69 iterations
Magnetization: 16.0000 μB (190.0000 up, 174.0000 down)
Absolute magnetization: 16.2137 μB (∫|ρ↑−ρ↓|, with the PAW one-centre terms)
E sigma→0 (E₀):  -119486.249110 eV

Our DFT code, spin-polarised r²SCAN+U with U in eV of Pr 1.39 (matched to HSE06), Tb 2.67 (matched to HSE06), polymorph F1 (state F1-SQS), seeded moments: nominal charges (some lines and columns)
Crystal: 36 atoms, lattice volume = 553.857 Å³
Starting moments: Σ|m| = 15.2 μB on 4 of 36 sites
SCF iter   1: dr2=6.12e3  M=0.113 μB ∫|m|=1.251 μB
SCF iter   2: dr2=3.18e3  M=4.000 μB ∫|m|=5.085 μB
SCF iter  38: F=-119485.467744 eV  dr2=8.16e-5  M=16.000 μB ∫|m|=16.250 μB
SCF iter  74: F=-119485.476387 eV  dr2=6.47e-7  M=16.000 μB ∫|m|=16.250 μB
SCF converged after 74 iterations
Magnetization: 16.0000 μB (190.0000 up, 174.0000 down)
Absolute magnetization: 16.2250 μB (∫|ρ↑−ρ↓|, with the PAW one-centre terms)
E sigma→0 (E₀):  -119485.476387 eV

Our DFT code, spin-polarised r²SCAN+U with U in eV of Pr 1.39 (matched to HSE06), Tb 2.67 (matched to HSE06), polymorph F1 (state F1-SQS), seeded moments: last state (some lines and columns)
Crystal: 36 atoms, lattice volume = 553.857 Å³
Starting moments: Σ|m| = 15.76 μB on 4 of 36 sites
SCF iter   1: dr2=6.12e3  M=0.124 μB ∫|m|=1.303 μB
SCF iter   2: dr2=3.18e3  M=4.000 μB ∫|m|=5.144 μB
SCF iter  11: F=-119486.079025 eV  dr2=1.06e-1  M=16.000 μB ∫|m|=16.330 μB
SCF iter  20: F=-119486.295021 eV  dr2=1.26e-6  M=16.000 μB ∫|m|=16.239 μB
SCF converged after 20 iterations
Magnetization: 16.0000 μB (190.0000 up, 174.0000 down)
Absolute magnetization: 16.2188 μB (∫|ρ↑−ρ↓|, with the PAW one-centre terms)
E sigma→0 (E₀):  -119486.295021 eV

Our DFT code, spin-polarised r²SCAN+U with U in eV of Pr 1.42 (matched to HSE06), Tb 2.67 (matched to HSE06), polymorph F2 (state S18), seeded moments: free atoms (some lines and columns)
Crystal: 36 atoms, lattice volume = 495.915 Å³
Starting moments: Σ|m| = 16 μB on 4 of 36 sites
SCF iter   1: F=-112690.659549 eV  dr2=7.00e3  M=1.318 μB ∫|m|=2.114 μB
SCF iter   2: F=-119016.064609 eV  dr2=4.46e2  M=7.999 μB ∫|m|=8.350 μB
SCF iter  36: F=-119485.747934 eV  dr2=1.70e-1  M=16.000 μB ∫|m|=16.253 μB
SCF iter  71: F=-119486.095969 eV  dr2=2.11e-6  M=16.000 μB ∫|m|=16.248 μB
SCF converged after 71 iterations
Magnetization: 16.0000 μB (190.0000 up, 174.0000 down)
Absolute magnetization: 16.2259 μB (∫|ρ↑−ρ↓|, with the PAW one-centre terms)
E sigma→0 (E₀):  -119486.095969 eV

Our DFT code, spin-polarised r²SCAN+U with U in eV of Pr 1.42 (matched to HSE06), Tb 2.67 (matched to HSE06), polymorph F2 (state S18), seeded moments: nominal charges (some lines and columns)
Crystal: 36 atoms, lattice volume = 495.915 Å³
Starting moments: Σ|m| = 15.2 μB on 4 of 36 sites
SCF iter   1: dr2=6.99e3  M=1.247 μB ∫|m|=1.990 μB
SCF iter   2: dr2=1.67e3  M=0.287 μB ∫|m|=0.949 μB
SCF iter  15: F=-119277.498469 eV  dr2=2.02e2  M=8.000 μB ∫|m|=8.168 μB
SCF iter  28: F=-119486.065510 eV  dr2=1.02e-7  M=16.000 μB ∫|m|=16.238 μB
SCF converged after 28 iterations
Magnetization: 16.0000 μB (190.0000 up, 174.0000 down)
Absolute magnetization: 16.2174 μB (∫|ρ↑−ρ↓|, with the PAW one-centre terms)
E sigma→0 (E₀):  -119486.065510 eV

Our DFT code, spin-polarised r²SCAN+U with U in eV of Pr 1.42 (matched to HSE06), Tb 2.67 (matched to HSE06), polymorph F2 (state S18), seeded moments: last state (some lines and columns)
Crystal: 36 atoms, lattice volume = 495.915 Å³
Starting moments: Σ|m| = 15.74 μB on 4 of 36 sites
SCF iter   1: dr2=7.00e3  M=1.303 μB ∫|m|=2.085 μB
SCF iter   2: dr2=1.66e3  M=0.326 μB ∫|m|=0.984 μB
SCF iter  31: F=-119485.428323 eV  dr2=7.68e-1  M=16.030 μB ∫|m|=16.262 μB
SCF iter  61: F=-119486.048155 eV  dr2=8.30e-7  M=16.000 μB ∫|m|=16.237 μB
SCF converged after 61 iterations
Magnetization: 16.0000 μB (190.0000 up, 174.0000 down)
Absolute magnetization: 16.2169 μB (∫|ρ↑−ρ↓|, with the PAW one-centre terms)
E sigma→0 (E₀):  -119486.048155 eV

Our DFT code, spin-polarised r²SCAN+U with U in eV of Pr 1.48 (matched to HSE06), Tb 2.69 (matched to HSE06), polymorph S110 (state S179), seeded moments: free atoms (some lines and columns)
Crystal: 36 atoms, lattice volume = 553.966 Å³
Starting moments: Σ|m| = 16 μB on 4 of 36 sites
SCF iter   1: F=-113534.943912 eV  dr2=6.11e3  M=0.126 μB ∫|m|=1.300 μB
SCF iter   2: F=-116283.986751 eV  dr2=3.18e3  M=4.000 μB ∫|m|=5.206 μB
SCF iter  26: F=-119409.266859 eV  dr2=8.24e1  M=3.150 μB ∫|m|=7.974 μB
SCF iter  51: F=-119480.492291 eV  dr2=4.44e-6  M=2.000 μB ∫|m|=7.471 μB
SCF converged after 51 iterations
Magnetization: 2.0000 μB (183.0000 up, 181.0000 down)
Absolute magnetization: 10.1623 μB (∫|ρ↑−ρ↓|, with the PAW one-centre terms)
E sigma→0 (E₀):  -119480.492291 eV

Our DFT code, spin-polarised r²SCAN+U with U in eV of Pr 1.48 (matched to HSE06), Tb 2.69 (matched to HSE06), polymorph S110 (state S179), seeded moments: nominal charges (some lines and columns)
Crystal: 36 atoms, lattice volume = 553.966 Å³
Starting moments: Σ|m| = 15.2 μB on 4 of 36 sites
SCF iter   1: dr2=6.11e3  M=0.109 μB ∫|m|=1.235 μB
SCF iter   2: dr2=3.18e3  M=4.000 μB ∫|m|=5.117 μB
SCF iter  10: F=-119484.069396 eV  dr2=1.04e0  M=16.000 μB ∫|m|=16.416 μB
SCF iter  18: F=-119486.275168 eV  dr2=6.41e-7  M=16.000 μB ∫|m|=16.240 μB
SCF converged after 18 iterations
Magnetization: 16.0000 μB (190.0000 up, 174.0000 down)
Absolute magnetization: 16.2198 μB (∫|ρ↑−ρ↓|, with the PAW one-centre terms)
E sigma→0 (E₀):  -119486.275168 eV

Our DFT code, spin-polarised r²SCAN+U with U in eV of Pr 1.48 (matched to HSE06), Tb 2.69 (matched to HSE06), polymorph S110 (state S179), seeded moments: last state (some lines and columns)
Crystal: 36 atoms, lattice volume = 553.966 Å³
Starting moments: Σ|m| = 13.79 μB on 3 of 36 sites
SCF iter   1: dr2=6.12e3  M=0.076 μB ∫|m|=1.065 μB
SCF iter   2: dr2=3.17e3  M=4.000 μB ∫|m|=4.833 μB
SCF iter  12: F=-119485.277782 eV  dr2=1.25e-1  M=14.000 μB ∫|m|=15.136 μB
SCF iter  22: F=-119485.674156 eV  dr2=6.35e-7  M=14.000 μB ∫|m|=15.018 μB
SCF converged after 22 iterations
Magnetization: 14.0000 μB (189.0000 up, 175.0000 down)
Absolute magnetization: 15.4413 μB (∫|ρ↑−ρ↓|, with the PAW one-centre terms)
E sigma→0 (E₀):  -119485.674156 eV

Our DFT code, spin-polarised r²SCAN+U with U in eV of Pr 1.41 (matched to HSE06), Tb 2.67 (matched to HSE06), polymorph S48, seeded moments: free atoms (some lines and columns)
Crystal: 36 atoms, lattice volume = 460.446 Å³
Starting moments: Σ|m| = 16 μB on 4 of 36 sites
SCF iter   1: F=-111276.233365 eV  dr2=8.49e3  M=0.906 μB ∫|m|=1.728 μB
SCF iter   2: F=-117668.239047 eV  dr2=1.60e3  M=1.022 μB ∫|m|=1.450 μB
SCF iter  16: F=-119335.688488 eV  dr2=1.52e2  M=-3.999 μB ∫|m|=6.223 μB
SCF iter  31: F=-119480.793161 eV  dr2=1.75e-8  M=0.000 μB ∫|m|=8.701 μB
SCF converged after 31 iterations
Magnetization: 0.0000 μB (182.0000 up, 182.0000 down)
Absolute magnetization: 10.9262 μB (∫|ρ↑−ρ↓|, with the PAW one-centre terms)
E sigma→0 (E₀):  -119480.793161 eV

Our DFT code, spin-polarised r²SCAN+U with U in eV of Pr 1.41 (matched to HSE06), Tb 2.67 (matched to HSE06), polymorph S48, seeded moments: nominal charges (some lines and columns)
Crystal: 36 atoms, lattice volume = 460.446 Å³
Starting moments: Σ|m| = 15.2 μB on 4 of 36 sites
SCF iter   1: dr2=8.49e3  M=0.852 μB ∫|m|=1.637 μB
SCF iter   2: dr2=1.60e3  M=0.976 μB ∫|m|=1.382 μB
SCF iter  14: F=-119206.527117 eV  dr2=3.02e2  M=20.000 μB ∫|m|=20.153 μB
SCF iter  26: F=-119485.955064 eV  dr2=1.25e-7  M=0.000 μB ∫|m|=16.240 μB
SCF converged after 26 iterations
Magnetization: 0.0000 μB (182.0000 up, 182.0000 down)
Absolute magnetization: 16.2207 μB (∫|ρ↑−ρ↓|, with the PAW one-centre terms)
E sigma→0 (E₀):  -119485.955064 eV

Our DFT code, spin-polarised r²SCAN+U with U in eV of Pr 1.41 (matched to HSE06), Tb 2.67 (matched to HSE06), polymorph S48, seeded moments: last state (some lines and columns)
Crystal: 36 atoms, lattice volume = 460.446 Å³
Starting moments: Σ|m| = 15.76 μB on 4 of 36 sites
SCF iter   1: dr2=8.48e3  M=0.893 μB ∫|m|=1.715 μB
SCF iter   2: dr2=1.60e3  M=1.022 μB ∫|m|=1.418 μB
SCF iter  19: F=-119485.015282 eV  dr2=1.49e0  M=16.000 μB ∫|m|=16.224 μB
SCF iter  37: F=-119485.952387 eV  dr2=1.50e-5  M=16.000 μB ∫|m|=16.246 μB
SCF converged after 37 iterations
Magnetization: 16.0000 μB (190.0000 up, 174.0000 down)
Absolute magnetization: 16.2258 μB (∫|ρ↑−ρ↓|, with the PAW one-centre terms)
E sigma→0 (E₀):  -119485.952387 eV

Our DFT code, spin-polarised r²SCAN+U with U in eV of Pr 1.97, Tb 2.68 (matched to HSE06), polymorph S19 (state S20), seeded moments: free atoms (some lines and columns)
Crystal: 36 atoms, lattice volume = 564.830 Å³
Starting moments: Σ|m| = 16 μB on 4 of 36 sites
SCF iter   1: F=-113533.037948 eV  dr2=6.11e3  M=0.799 μB ∫|m|=1.528 μB
SCF iter   2: F=-117515.271712 eV  dr2=1.78e3  M=0.124 μB ∫|m|=1.522 μB
SCF iter  15: F=-119453.641125 eV  dr2=2.75e1  M=20.000 μB ∫|m|=20.187 μB
SCF iter  29: F=-119485.945382 eV  dr2=5.16e-8  M=8.000 μB ∫|m|=16.227 μB
SCF converged after 29 iterations
Magnetization: 8.0000 μB (186.0000 up, 178.0000 down)
Absolute magnetization: 16.2068 μB (∫|ρ↑−ρ↓|, with the PAW one-centre terms)
E sigma→0 (E₀):  -119485.945382 eV

Our DFT code, spin-polarised r²SCAN+U with U in eV of Pr 1.97, Tb 2.68 (matched to HSE06), polymorph S19 (state S20), seeded moments: nominal charges (some lines and columns)
Crystal: 36 atoms, lattice volume = 564.830 Å³
Starting moments: Σ|m| = 15.2 μB on 4 of 36 sites
SCF iter   1: dr2=6.11e3  M=0.716 μB ∫|m|=1.433 μB
SCF iter   2: dr2=1.78e3  M=0.088 μB ∫|m|=1.460 μB
SCF iter  11: F=-119463.298920 eV  dr2=2.20e1  M=17.998 μB ∫|m|=18.320 μB
SCF iter  21: F=-119485.934548 eV  dr2=9.48e-9  M=16.000 μB ∫|m|=16.237 μB
SCF converged after 21 iterations
Magnetization: 16.0000 μB (190.0000 up, 174.0000 down)
Absolute magnetization: 16.2160 μB (∫|ρ↑−ρ↓|, with the PAW one-centre terms)
E sigma→0 (E₀):  -119485.934548 eV

Our DFT code, spin-polarised r²SCAN+U with U in eV of Pr 1.97, Tb 2.68 (matched to HSE06), polymorph S19 (state S20), seeded moments: last state (some lines and columns)
Crystal: 36 atoms, lattice volume = 564.830 Å³
Starting moments: Σ|m| = 15.72 μB on 4 of 36 sites
SCF iter   1: dr2=6.12e3  M=0.766 μB ∫|m|=1.503 μB
SCF iter   2: dr2=1.78e3  M=0.116 μB ∫|m|=1.477 μB
SCF iter  11: F=-119485.862777 eV  dr2=2.03e-1  M=16.000 μB ∫|m|=16.273 μB
SCF iter  20: F=-119485.944677 eV  dr2=4.11e-6  M=16.000 μB ∫|m|=16.237 μB
SCF converged after 20 iterations
Magnetization: 16.0000 μB (190.0000 up, 174.0000 down)
Absolute magnetization: 16.2166 μB (∫|ρ↑−ρ↓|, with the PAW one-centre terms)
E sigma→0 (E₀):  -119485.944677 eV

Our DFT code, spin-polarised r²SCAN+U with U in eV of Pr 1.4 (matched to HSE06), Tb 2.69 (matched to HSE06), polymorph S51, seeded moments: free atoms (some lines and columns)
Crystal: 36 atoms, lattice volume = 458.444 Å³
Starting moments: Σ|m| = 16 μB on 4 of 36 sites
SCF iter   1: F=-110949.992964 eV  dr2=8.83e3  M=0.999 μB ∫|m|=1.825 μB
SCF iter   2: F=-117664.977560 eV  dr2=1.60e3  M=0.792 μB ∫|m|=1.281 μB
SCF iter  38: F=-118383.593079 eV  dr2=1.11e3  M=1.017 μB ∫|m|=1.495 μB
SCF iter  74: F=-119479.721453 eV  dr2=5.55e-7  M=2.000 μB ∫|m|=6.790 μB
SCF converged after 74 iterations
Magnetization: 2.0000 μB (183.0000 up, 181.0000 down)
Absolute magnetization: 9.7317 μB (∫|ρ↑−ρ↓|, with the PAW one-centre terms)
E sigma→0 (E₀):  -119479.721453 eV

Our DFT code, spin-polarised r²SCAN+U with U in eV of Pr 1.4 (matched to HSE06), Tb 2.69 (matched to HSE06), polymorph S51, seeded moments: nominal charges (some lines and columns)
Crystal: 36 atoms, lattice volume = 458.444 Å³
Starting moments: Σ|m| = 15.2 μB on 4 of 36 sites
SCF iter   1: dr2=8.83e3  M=0.942 μB ∫|m|=1.730 μB
SCF iter   2: dr2=1.60e3  M=0.754 μB ∫|m|=1.217 μB
SCF iter  11: F=-119484.197721 eV  dr2=9.81e-1  M=16.000 μB ∫|m|=16.259 μB
SCF iter  20: F=-119485.868448 eV  dr2=2.98e-8  M=16.000 μB ∫|m|=16.248 μB
SCF converged after 20 iterations
Magnetization: 16.0000 μB (190.0000 up, 174.0000 down)
Absolute magnetization: 16.2275 μB (∫|ρ↑−ρ↓|, with the PAW one-centre terms)
E sigma→0 (E₀):  -119485.868448 eV

Our DFT code, spin-polarised r²SCAN+U with U in eV of Pr 1.4 (matched to HSE06), Tb 2.69 (matched to HSE06), polymorph S51, seeded moments: last state (some lines and columns)
Crystal: 36 atoms, lattice volume = 458.444 Å³
Starting moments: Σ|m| = 15.76 μB on 4 of 36 sites
SCF iter   1: dr2=8.82e3  M=0.988 μB ∫|m|=1.808 μB
SCF iter   2: dr2=3.76e2  M=8.000 μB ∫|m|=8.438 μB
SCF iter  23: F=-119485.311008 eV  dr2=1.13e0  M=16.000 μB ∫|m|=16.269 μB
SCF iter  44: F=-119485.868208 eV  dr2=3.28e-5  M=16.000 μB ∫|m|=16.248 μB
SCF converged after 44 iterations
Magnetization: 16.0000 μB (190.0000 up, 174.0000 down)
Absolute magnetization: 16.2278 μB (∫|ρ↑−ρ↓|, with the PAW one-centre terms)
E sigma→0 (E₀):  -119485.868208 eV

Our DFT code, spin-polarised r²SCAN+U with U in eV of Pr 4.0 (a trial value), Tb 4.0 (a trial value), polymorph S52, seeded moments: free atoms (some lines and columns)
Crystal: 54 atoms, lattice volume = 831.376 Å³
Starting moments: Σ|m| = 24 μB on 6 of 54 sites
SCF iter   1: F=-166024.294853 eV  dr2=1.37e4  M=0.618 μB ∫|m|=2.311 μB
SCF iter   2: F=-175959.878890 eV  dr2=2.98e3  M=0.929 μB ∫|m|=1.865 μB
SCF iter  14: F=-178074.953667 eV  dr2=1.17e3  M=8.825 μB ∫|m|=10.006 μB
SCF iter  27: F=-179227.375733 eV  dr2=1.24e-7  M=6.000 μB ∫|m|=23.175 μB
SCF converged after 27 iterations
Magnetization: 6.0000 μB (276.0000 up, 270.0000 down)
Absolute magnetization: 23.5934 μB (∫|ρ↑−ρ↓|, with the PAW one-centre terms)
E sigma→0 (E₀):  -179227.375733 eV

Our DFT code, spin-polarised r²SCAN+U with U in eV of Pr 4.0 (a trial value), Tb 4.0 (a trial value), polymorph S52, seeded moments: nominal charges (some lines and columns)
Crystal: 54 atoms, lattice volume = 831.376 Å³
Starting moments: Σ|m| = 22.8 μB on 6 of 54 sites
SCF iter   1: dr2=1.37e4  M=0.526 μB ∫|m|=2.163 μB
SCF iter   2: dr2=2.98e3  M=0.919 μB ∫|m|=1.809 μB
SCF iter  13: F=-179226.240870 eV  dr2=5.20e-1  M=24.053 μB ∫|m|=24.557 μB
SCF iter  25: F=-179227.953971 eV  dr2=2.29e-8  M=24.000 μB ∫|m|=24.405 μB
SCF converged after 25 iterations
Magnetization: 24.0000 μB (285.0000 up, 261.0000 down)
Absolute magnetization: 24.3737 μB (∫|ρ↑−ρ↓|, with the PAW one-centre terms)
E sigma→0 (E₀):  -179227.953971 eV

Our DFT code, spin-polarised r²SCAN+U with U in eV of Pr 4.0 (a trial value), Tb 4.0 (a trial value), polymorph S52, seeded moments: last state (some lines and columns)
Crystal: 54 atoms, lattice volume = 831.376 Å³
Starting moments: Σ|m| = 23.64 μB on 6 of 54 sites
SCF iter   1: dr2=1.37e4  M=0.586 μB ∫|m|=2.272 μB
SCF iter   2: dr2=2.98e3  M=0.927 μB ∫|m|=1.809 μB
SCF iter  10: F=-179226.930752 eV  dr2=1.85e0  M=24.000 μB ∫|m|=24.588 μB
SCF iter  19: F=-179227.953934 eV  dr2=6.14e-6  M=24.000 μB ∫|m|=24.405 μB
SCF converged after 19 iterations
Magnetization: 24.0000 μB (285.0000 up, 261.0000 down)
Absolute magnetization: 24.3737 μB (∫|ρ↑−ρ↓|, with the PAW one-centre terms)
E sigma→0 (E₀):  -179227.953934 eV

Our DFT code, spin-polarised r²SCAN+U with U in eV of Pr 1.39 (matched to HSE06), Tb 2.67 (matched to HSE06), polymorph S54, seeded moments: free atoms (some lines and columns)
Crystal: 36 atoms, lattice volume = 562.007 Å³
Starting moments: Σ|m| = 16 μB on 4 of 36 sites
SCF iter   1: F=-105321.171536 eV  dr2=1.46e4  M=0.552 μB ∫|m|=2.186 μB
SCF iter   2: F=-88026.674106 eV  dr2=3.23e4  M=2.301 μB ∫|m|=2.607 μB
SCF iter  22: F=-119480.027212 eV  dr2=4.01e-3  M=4.000 μB ∫|m|=5.002 μB
SCF iter  43: F=-119480.169299 eV  dr2=4.02e-8  M=4.000 μB ∫|m|=5.016 μB
SCF converged after 43 iterations
Magnetization: 4.0000 μB (184.0000 up, 180.0000 down)
Absolute magnetization: 9.0213 μB (∫|ρ↑−ρ↓|, with the PAW one-centre terms)
E sigma→0 (E₀):  -119480.169299 eV

Our DFT code, spin-polarised r²SCAN+U with U in eV of Pr 1.39 (matched to HSE06), Tb 2.67 (matched to HSE06), polymorph S54, seeded moments: nominal charges (some lines and columns)
Crystal: 36 atoms, lattice volume = 562.007 Å³
Starting moments: Σ|m| = 15.2 μB on 4 of 36 sites
SCF iter   1: dr2=1.46e4  M=0.493 μB ∫|m|=2.053 μB
SCF iter   2: dr2=3.23e4  M=2.219 μB ∫|m|=2.508 μB
SCF iter  18: F=-119360.926631 eV  dr2=1.26e2  M=19.508 μB ∫|m|=19.620 μB
SCF iter  34: F=-119481.591569 eV  dr2=1.77e-7  M=8.000 μB ∫|m|=9.942 μB
SCF converged after 34 iterations
Magnetization: 8.0000 μB (186.0000 up, 178.0000 down)
Absolute magnetization: 11.7752 μB (∫|ρ↑−ρ↓|, with the PAW one-centre terms)
E sigma→0 (E₀):  -119481.591569 eV

Our DFT code, spin-polarised r²SCAN+U with U in eV of Pr 1.39 (matched to HSE06), Tb 2.67 (matched to HSE06), polymorph S54, seeded moments: last state (some lines and columns)
Crystal: 36 atoms, lattice volume = 562.007 Å³
Starting moments: Σ|m| = 15.72 μB on 4 of 36 sites
SCF iter   1: dr2=1.46e4  M=0.535 μB ∫|m|=2.138 μB
SCF iter   2: dr2=3.22e4  M=2.293 μB ∫|m|=2.575 μB
SCF iter  15: F=-119485.957025 eV  dr2=8.79e-4  M=16.000 μB ∫|m|=16.240 μB
SCF iter  29: F=-119485.960546 eV  dr2=9.30e-7  M=16.000 μB ∫|m|=16.238 μB
SCF converged after 29 iterations
Magnetization: 16.0000 μB (190.0000 up, 174.0000 down)
Absolute magnetization: 16.2167 μB (∫|ρ↑−ρ↓|, with the PAW one-centre terms)
E sigma→0 (E₀):  -119485.960546 eV

